# Phonons of VBO3 in DFT: VBSO3

Calculated with VASP (r²SCAN+rVV10) and phonopy.

## The displacements

| Run | Atom | Displacement (Å) | Energy above the undisplaced cell (meV) | Restoring force over displacement (eV/Å²) | Electronic steps |
| --- | --- | --- | --- | --- | --- |
| 1 | B 1 | −0.0084 −0.0048 −0.0175 | 5.12 | 22.615 | 24 |
| 2 | O 17 | −0.0100 0.0173 0.0000 | 4.72 | 20.905 | 25 |
| 3 | O 17 | −0.0084 −0.0048 −0.0175 | 3.94 | 16.969 | 24 |
| 4 | V 65 | −0.0084 −0.0048 −0.0175 | 4.40 | 19.043 | 24 |
| 5 | O 17 | 0.0100 −0.0173 0.0000 | 4.84 | 20.930 | 24 |
| 6 | O 17 | 0.0084 0.0048 0.0175 | 3.99 | 16.713 | 25 |
| 7 | B 1 | 0.0084 0.0048 0.0175 | 5.11 | 22.597 | 25 |
| 8 | V 65 | 0.0084 0.0048 0.0175 | 4.39 | 19.039 | 24 |

## The run that the report quotes

```
DAV:  18    -0.862110370368E+03   -0.34211E-03   -0.30147E-03 22080   0.355E-01    0.153E-01
DAV:  19    -0.862110403154E+03   -0.32786E-04   -0.52532E-04 21616   0.200E-01    0.738E-02
DAV:  20    -0.862110474082E+03   -0.70928E-04   -0.19959E-04 22368   0.889E-02    0.433E-02
DAV:  21    -0.862110470557E+03    0.35252E-05   -0.38966E-05 15984   0.516E-02    0.270E-02
DAV:  22    -0.862110483188E+03   -0.12632E-04   -0.30146E-05 16832   0.353E-02    0.167E-02
DAV:  23    -0.862110488055E+03   -0.48665E-05   -0.56843E-06 10824   0.209E-02    0.113E-02
DAV:  24    -0.862110489595E+03   -0.15398E-05   -0.37959E-06  9744   0.170E-02
   1 F= -.86211049E+03 E0= -.86211049E+03  d E =-.342218E-16  mag=    31.9999
```

```
  FREE ENERGIE OF THE ION-ELECTRON SYSTEM (eV)
  ---------------------------------------------------
  free  energy   TOTEN  =      -862.11048959 eV

  energy  without entropy=     -862.11048959  energy(sigma->0) =     -862.11048959
 POSITION                                       TOTAL-FORCE (eV/Angst)
 -----------------------------------------------------------------------------------
     -0.00839      2.65950     -1.22045         0.389224      0.214946      0.270854
     -2.30739      6.66085     -1.20296         0.001680      0.000774      0.002650
      2.30739      6.66085     -1.20296        -0.005975     -0.004647      0.000246
     -0.00000     10.65736     -1.20296        -0.006995     -0.002995      0.000380
     -2.30739      1.33217     -6.01478        -0.001370     -0.000735     -0.001726
     -4.61477      5.32868     -6.01478        -0.001055     -0.000772     -0.000846
     -0.00000      5.32868     -6.01478         0.002303      0.000494     -0.000818
     -2.30739      9.32519     -6.01478         0.001862      0.001308     -0.000959
     -2.30739      3.99651     -3.60887        -0.004415      0.003726     -0.003418
     -4.61477      7.99302     -3.60887         0.003850     -0.010800     -0.000809
     -0.00000      7.99302     -3.60887         0.000132      0.000319      0.000896
     -2.30739     11.98953     -3.60887        -0.002105      0.005745      0.002650
     -4.61477      2.66434     -8.42069         0.000804     -0.005380     -0.003685
     -6.92216      6.66085     -8.42069        -0.007865      0.008364     -0.000870
     -2.30739      6.66085     -8.42069         0.003913     -0.004299      0.002468
     -4.61477     10.65736     -8.42069         0.000611      0.000506      0.000920
     -1.37694      2.66434     -1.20296        -0.190963     -0.036833     -0.088967
     -3.68432      6.66085     -1.20296        -0.007758     -0.001912     -0.000909
      0.93045      6.66085     -1.20296        -0.003592      0.005092      0.001872
     -1.37694     10.65736     -1.20296         0.000515     -0.006675     -0.004969
     -3.68432      1.33217     -6.01478        -0.006670      0.000793      0.001800
     -5.99171      5.32868     -6.01478        -0.006528      0.000077     -0.000554
     -1.37694      5.32868     -6.01478        -0.007925     -0.000304      0.000986
     -3.68432      9.32519     -6.01478        -0.008088     -0.000108      0.001699
     -1.61892      5.46839     -1.20296        -0.002735     -0.009720     -0.001709
     -3.92631      9.46490     -1.20296        -0.034586     -0.024335     -0.080612
      0.68847      9.46490     -1.20296         0.008674     -0.003732     -0.001352
     -1.61892     13.46141     -1.20296         0.007237     -0.002133     -0.001973
     -3.92631      4.13622     -6.01478         0.002551     -0.005589      0.002263
     -6.23369      8.13273     -6.01478         0.004304     -0.005997      0.002009
     -1.61892      8.13273     -6.01478         0.001982     -0.006631      0.000745
     -3.92631     12.12924     -6.01478         0.002468     -0.006204      0.001495
     -2.99586      2.80405     -3.60887         0.001662     -0.007562      0.004583
     -5.30324      6.80056     -3.60887        -0.001784     -0.001084     -0.001340
     -0.68847      6.80056     -3.60887        -0.005104     -0.005771     -0.002473
     -2.99586     10.79707     -3.60887        -0.008871     -0.008255     -0.002127
     -5.30324      1.47188     -8.42069        -0.012235     -0.004398     -0.000397
     -7.61063      5.46839     -8.42069        -0.001982     -0.007312     -0.000311
     -2.99586      5.46839     -8.42069        -0.004491     -0.004152      0.000151
     -5.30324      9.46490     -8.42069        -0.002305     -0.006676     -0.000751
     -0.93045      3.99651     -3.60887         0.004994     -0.008042      0.000923
     -3.23784      7.99302     -3.60887         0.005320      0.002675      0.000671
      1.37694      7.99302     -3.60887         0.007316      0.001318      0.001097
     -0.93045     11.98953     -3.60887         0.007155     -0.000448      0.000599
     -3.23784      2.66434     -8.42069         0.007340      0.005620      0.005861
     -5.54522      6.66085     -8.42069         0.011744     -0.000378     -0.000463
     -0.93045      6.66085     -8.42069         0.002177     -0.002181     -0.002183
     -3.23784     10.65736     -8.42069         0.006778     -0.001230     -0.000623
     -0.68847      1.19246     -3.60887        -0.003786      0.012581      0.006078
     -2.99586      5.18897     -3.60887        -0.001151      0.003915      0.000795
      1.61892      5.18897     -3.60887        -0.000931      0.006709     -0.003513
     -0.68847      9.18549     -3.60887        -0.002989      0.005725     -0.001555
     -2.99586     -0.13971     -8.42069         0.001996      0.001828      0.006130
     -5.30324      3.85680     -8.42069        -0.005063      0.007758     -0.000305
     -0.68847      3.85680     -8.42069        -0.001958      0.005547     -0.001454
     -2.99586      7.85332     -8.42069        -0.001117      0.008808     -0.003584
      0.68847      3.85680     -1.20296        -0.116228     -0.126293     -0.091257
     -1.61892      7.85331     -1.20296         0.001813      0.004705     -0.000521
      2.99586      7.85331     -1.20296         0.001559      0.014743     -0.004194
      0.68847     11.84983     -1.20296         0.010190      0.006468      0.003080
     -1.61892      2.52463     -6.01478         0.005732      0.005205      0.001904
     -3.92631      6.52114     -6.01478         0.004060      0.007378      0.000977
      0.68847      6.52114     -6.01478         0.003450      0.005069      0.002466
     -1.61892     10.51766     -6.01478         0.002705      0.004179      0.002486
     -2.30739      3.99651      0.00000         0.001956      0.024071      0.023708
      0.00000      0.00000      0.00000         0.004675      0.009410      0.004308
      0.00000      7.99302      0.00000        -0.001218     -0.004325      0.001132
      2.30739      3.99651      0.00000        -0.044325     -0.020406     -0.018376
     -4.61477      2.66434     -4.81182        -0.003544     -0.001466     -0.002980
     -2.30739     -1.33217     -4.81182        -0.001732     -0.002520     -0.000980
     -2.30739      6.66085     -4.81182         0.001691      0.000563     -0.001845
      0.00000      2.66434     -4.81182         0.004383      0.004063     -0.016423
     -2.30739      1.33217     -2.40591        -0.039279     -0.028024     -0.017500
     -4.61477      5.32868     -2.40591        -0.003677      0.001094      0.001866
      0.00000      5.32868     -2.40591         0.021499     -0.010997      0.024412
     -2.30739      9.32519     -2.40591         0.009101     -0.000613      0.004968
     -4.61477      0.00000     -7.21774         0.004910      0.001618     -0.016420
     -6.92216      3.99651     -7.21774         0.000169      0.000905     -0.002215
     -2.30739      3.99651     -7.21774        -0.002081     -0.002435     -0.003102
     -4.61477      7.99302     -7.21774        -0.002012      0.000268     -0.001059
 -----------------------------------------------------------------------------------
    total drift:                                0.000078      0.000323      0.000197
```

## Frequencies at the wave vectors that the supercell holds, in THz

(0.000, 0.000, 0.500): 4.75 4.75 4.75 4.75 7.59 7.59 9.29 9.29 9.29 9.29 10.69 10.69 12.80 12.80 12.80 12.80 14.61 14.61 19.59 19.59 19.59 19.59 22.73 22.73 27.93 27.93 35.63 35.63 35.63 35.63

(0.500, 0.500, 0.500): 5.25 5.42 6.56 6.74 7.30 8.21 8.47 9.10 9.29 10.01 10.52 11.20 11.75 12.38 12.79 12.90 13.52 13.70 18.36 19.50 20.31 20.46 21.12 21.66 27.90 28.21 35.58 36.64 36.88 37.64

(0.000, 0.500, 0.500): 5.82 5.82 6.44 6.44 8.08 8.08 8.77 8.77 9.76 9.76 10.11 10.11 12.29 12.29 12.80 12.80 13.38 13.38 19.18 19.18 20.50 20.50 21.29 21.29 28.00 28.00 35.92 35.92 37.82 37.82

Further known sources of error: the phonons' missing dipole–dipole term.
